# Powder patterns and thermal motion: Ti2Si3Se9O, polymorph S2

DFT here is VASP in r²SCAN+rVV10.

The nominal charges in Ti2Si3Se9O are Ti +4, Si +4, Se -2 and O -2.

Conventional cell of polymorph S2 at 300 K, from DFT's static cell and the learned potential's expansion by zero-point and thermal motion together
| Space group | a (Å) | b | c | α (°) | β | γ |
| --- | --- | --- | --- | --- | --- | --- |
| P1 | 3.579 | 14.437 | 21.525 | 78.9 | 89.9 | 89.9 |

Its highest X-ray peaks from 2θ = 3.1° to 70°, simulated for a wavelength of 1.5406 Å and lines 0.12° wide, each given by the reflection that adds the most at its top, and how far the learned potential's own cell would shift that
| h k l | d (Å) | 2θ (°) | Peak's height (highest = 100) | Shift in 2θ (°) |
| --- | --- | --- | --- | --- |
| 0 1 3 | 6.851 | 12.91 | 46 | 0.08 |
| 0 3 6 | 3.125 | 28.54 | 64 | 0.19 |
| 1 0 4 | 2.965 | 30.11 | 66 | 0.35 |
| 0 2 −6 | 2.936 | 30.42 | 53 | 0.19 |
| 0 5 0 | 2.834 | 31.55 | 100 | 0.23 |
| 2 0 0 | 1.789 | 50.99 | 58 | 0.69 |

Mean square displacements in S2 at 300 K, in the learned potential (Å²)
| O | Si | Ti | Se |
| --- | --- | --- | --- |
| 0.0166 | 0.0112 | 0.0113 | 0.0132 |

Limits and warnings
Texture, absorption, anomalous scattering and diffuse scattering are left out.
No separate long-range electric term is added to the phonons, so the splitting of longitudinal from transverse optical modes is missing at Γ and rough near it.
